# Tests for magnetic moments: YMnCNO3

The nominal charges in YMnCNO3 are Y +3, Mn +2, C +4, N -3 and O -2.

Our DFT code, spin-polarised r²SCAN+U with U in eV of Mn 3.74, polymorph S1, seeded moments: free atoms (some lines and columns)
Crystal: 28 atoms, lattice volume = 346.176 Å³
Starting moments: Σ|m| = 20.38 μB on 6 of 28 sites
SCF iter   1: F=-39942.213343 eV  dr2=5.91e2  M=11.898 μB ∫|m|=13.064 μB
SCF iter   2: F=-40423.193919 eV  dr2=4.68e1  M=20.000 μB ∫|m|=20.052 μB
SCF iter   8: F=-40447.092850 eV  dr2=9.02e-2  M=20.000 μB ∫|m|=20.125 μB
SCF iter  14: F=-40447.118459 eV  dr2=6.37e-6  M=20.000 μB ∫|m|=20.129 μB
SCF converged after 14 iterations
Magnetization: 20.0000 μB (116.0000 up, 96.0000 down)
Absolute magnetization: 20.1304 μB (∫|ρ↑−ρ↓|, with the PAW one-centre terms)
E sigma→0 (E₀):  -40447.118459 eV

Our DFT code, spin-polarised r²SCAN+U with U in eV of Mn 3.74, polymorph S1, seeded moments: nominal charges (some lines and columns)
Crystal: 28 atoms, lattice volume = 346.176 Å³
Starting moments: Σ|m| = 19.38 μB on 6 of 28 sites
SCF iter   1: dr2=6.70e2  M=11.003 μB ∫|m|=11.845 μB
SCF iter   2: dr2=4.90e1  M=20.000 μB ∫|m|=20.049 μB
SCF iter   8: dr2=9.10e-2  M=20.000 μB ∫|m|=20.131 μB
SCF iter  15: F=-40447.118455 eV  dr2=2.21e-5  M=20.000 μB ∫|m|=20.129 μB
SCF converged after 15 iterations
Magnetization: 20.0000 μB (116.0000 up, 96.0000 down)
Absolute magnetization: 20.1307 μB (∫|ρ↑−ρ↓|, with the PAW one-centre terms)
E sigma→0 (E₀):  -40447.118455 eV

Our DFT code, spin-polarised r²SCAN+U with U in eV of Mn 3.74, polymorph S1, seeded moments: last state (some lines and columns)
Crystal: 28 atoms, lattice volume = 346.176 Å³
Starting moments: Σ|m| = 19.14 μB on 6 of 28 sites
SCF iter   1: dr2=6.95e2  M=10.999 μB ∫|m|=11.783 μB
SCF iter   2: dr2=5.08e1  M=20.000 μB ∫|m|=20.047 μB
SCF iter   8: dr2=4.47e-2  M=20.000 μB ∫|m|=20.131 μB
SCF iter  15: F=-40447.118460 eV  dr2=1.55e-6  M=20.000 μB ∫|m|=20.128 μB
SCF converged after 15 iterations
Magnetization: 20.0000 μB (116.0000 up, 96.0000 down)
Absolute magnetization: 20.1303 μB (∫|ρ↑−ρ↓|, with the PAW one-centre terms)
E sigma→0 (E₀):  -40447.118460 eV

Our DFT code, spin-polarised r²SCAN+U with U in eV of Mn 3.73, polymorph S4, seeded moments: free atoms (some lines and columns)
Crystal: 28 atoms, lattice volume = 344.651 Å³
Starting moments: Σ|m| = 20.38 μB on 6 of 28 sites
SCF iter   1: F=-39850.765928 eV  dr2=6.88e2  M=11.067 μB ∫|m|=12.643 μB
SCF iter   2: F=-40421.732382 eV  dr2=4.90e1  M=20.000 μB ∫|m|=20.047 μB
SCF iter   8: F=-40447.078641 eV  dr2=3.79e-2  M=20.000 μB ∫|m|=20.119 μB
SCF iter  14: F=-40447.095689 eV  dr2=7.72e-6  M=20.000 μB ∫|m|=20.129 μB
SCF converged after 14 iterations
Magnetization: 20.0000 μB (116.0000 up, 96.0000 down)
Absolute magnetization: 20.1311 μB (∫|ρ↑−ρ↓|, with the PAW one-centre terms)
E sigma→0 (E₀):  -40447.095689 eV

Our DFT code, spin-polarised r²SCAN+U with U in eV of Mn 3.73, polymorph S4, seeded moments: nominal charges (some lines and columns)
Crystal: 28 atoms, lattice volume = 344.651 Å³
Starting moments: Σ|m| = 19.38 μB on 6 of 28 sites
SCF iter   1: dr2=7.50e2  M=10.673 μB ∫|m|=11.723 μB
SCF iter   2: dr2=5.14e1  M=20.000 μB ∫|m|=20.043 μB
SCF iter   8: dr2=8.49e-2  M=20.000 μB ∫|m|=20.131 μB
SCF iter  15: F=-40447.095685 eV  dr2=2.55e-5  M=20.000 μB ∫|m|=20.130 μB
SCF converged after 15 iterations
Magnetization: 20.0000 μB (116.0000 up, 96.0000 down)
Absolute magnetization: 20.1312 μB (∫|ρ↑−ρ↓|, with the PAW one-centre terms)
E sigma→0 (E₀):  -40447.095685 eV

Our DFT code, spin-polarised r²SCAN+U with U in eV of Mn 3.73, polymorph S4, seeded moments: last state (some lines and columns)
Crystal: 28 atoms, lattice volume = 344.651 Å³
Starting moments: Σ|m| = 19.15 μB on 6 of 28 sites
SCF iter   1: dr2=7.73e2  M=10.532 μB ∫|m|=11.616 μB
SCF iter   2: dr2=5.26e1  M=20.000 μB ∫|m|=20.040 μB
SCF iter   8: dr2=4.39e-2  M=20.000 μB ∫|m|=20.117 μB
SCF iter  15: F=-40447.095689 eV  dr2=6.39e-6  M=20.000 μB ∫|m|=20.129 μB
SCF converged after 15 iterations
Magnetization: 20.0000 μB (116.0000 up, 96.0000 down)
Absolute magnetization: 20.1312 μB (∫|ρ↑−ρ↓|, with the PAW one-centre terms)
E sigma→0 (E₀):  -40447.095689 eV

Our DFT code, spin-polarised r²SCAN+U with U in eV of Mn 3.73, polymorph F1 (state F1-1), seeded moments: free atoms (some lines and columns)
Crystal: 14 atoms, lattice volume = 171.171 Å³
Starting moments: Σ|m| = 10.17 μB on 3 of 14 sites
SCF iter   1: F=-19999.071332 eV  dr2=2.64e2  M=6.296 μB ∫|m|=6.641 μB
SCF iter   2: F=-20212.475120 eV  dr2=2.18e1  M=10.000 μB ∫|m|=10.013 μB
SCF iter   8: F=-20223.484259 eV  dr2=4.52e-2  M=10.000 μB ∫|m|=10.055 μB
SCF iter  14: F=-20223.497416 eV  dr2=3.24e-6  M=10.000 μB ∫|m|=10.057 μB
SCF converged after 14 iterations
Magnetization: 10.0000 μB (58.0000 up, 48.0000 down)
Absolute magnetization: 10.0571 μB (∫|ρ↑−ρ↓|, with the PAW one-centre terms)
E sigma→0 (E₀):  -20223.497416 eV

Our DFT code, spin-polarised r²SCAN+U with U in eV of Mn 3.73, polymorph F1 (state F1-1), seeded moments: nominal charges (some lines and columns)
Crystal: 14 atoms, lattice volume = 171.171 Å³
Starting moments: Σ|m| = 9.67 μB on 3 of 14 sites
SCF iter   1: dr2=3.01e2  M=5.990 μB ∫|m|=6.320 μB
SCF iter   2: dr2=2.29e1  M=10.000 μB ∫|m|=10.016 μB
SCF iter   8: dr2=4.86e-2  M=10.000 μB ∫|m|=10.056 μB
SCF iter  15: F=-20223.497414 eV  dr2=7.80e-6  M=10.000 μB ∫|m|=10.057 μB
SCF converged after 15 iterations
Magnetization: 10.0000 μB (58.0000 up, 48.0000 down)
Absolute magnetization: 10.0573 μB (∫|ρ↑−ρ↓|, with the PAW one-centre terms)
E sigma→0 (E₀):  -20223.497414 eV

Our DFT code, spin-polarised r²SCAN+U with U in eV of Mn 3.73, polymorph F1 (state F1-1), seeded moments: last state (some lines and columns)
Crystal: 14 atoms, lattice volume = 171.171 Å³
Starting moments: Σ|m| = 9.54 μB on 3 of 14 sites
SCF iter   1: dr2=3.21e2  M=5.762 μB ∫|m|=6.065 μB
SCF iter   2: dr2=2.38e1  M=10.000 μB ∫|m|=10.018 μB
SCF iter   8: dr2=1.68e-2  M=10.000 μB ∫|m|=10.059 μB
SCF iter  14: F=-20223.497415 eV  dr2=4.03e-6  M=10.000 μB ∫|m|=10.057 μB
SCF converged after 14 iterations
Magnetization: 10.0000 μB (58.0000 up, 48.0000 down)
Absolute magnetization: 10.0571 μB (∫|ρ↑−ρ↓|, with the PAW one-centre terms)
E sigma→0 (E₀):  -20223.497415 eV

Our DFT code, spin-polarised r²SCAN+U with U in eV of Mn 3.61, polymorph F2 (state F2-1), seeded moments: free atoms (some lines and columns)
Crystal: 42 atoms, lattice volume = 501.504 Å³
Starting moments: Σ|m| = 30.64 μB on 11 of 42 sites
SCF iter   1: F=-60092.471644 eV  dr2=6.86e2  M=20.028 μB ∫|m|=21.399 μB
SCF iter   2: F=-60637.465222 eV  dr2=6.48e1  M=30.000 μB ∫|m|=30.016 μB
SCF iter   8: F=-60670.548382 eV  dr2=1.32e-1  M=30.000 μB ∫|m|=30.071 μB
SCF iter  14: F=-60670.583394 eV  dr2=7.89e-6  M=30.000 μB ∫|m|=30.074 μB
SCF converged after 14 iterations
Magnetization: 30.0000 μB (174.0000 up, 144.0000 down)
Absolute magnetization: 30.0752 μB (∫|ρ↑−ρ↓|, with the PAW one-centre terms)
E sigma→0 (E₀):  -60670.583394 eV

Our DFT code, spin-polarised r²SCAN+U with U in eV of Mn 3.61, polymorph F2 (state F2-1), seeded moments: nominal charges (some lines and columns)
Crystal: 42 atoms, lattice volume = 501.504 Å³
Starting moments: Σ|m| = 29.14 μB on 11 of 42 sites
SCF iter   1: dr2=8.16e2  M=18.407 μB ∫|m|=20.036 μB
SCF iter   2: dr2=6.79e1  M=30.000 μB ∫|m|=30.020 μB
SCF iter   8: dr2=1.36e-1  M=30.000 μB ∫|m|=30.074 μB
SCF iter  15: F=-60670.583388 eV  dr2=2.13e-5  M=30.000 μB ∫|m|=30.074 μB
SCF converged after 15 iterations
Magnetization: 30.0000 μB (174.0000 up, 144.0000 down)
Absolute magnetization: 30.0756 μB (∫|ρ↑−ρ↓|, with the PAW one-centre terms)
E sigma→0 (E₀):  -60670.583388 eV

Our DFT code, spin-polarised r²SCAN+U with U in eV of Mn 3.61, polymorph F2 (state F2-1), seeded moments: last state (some lines and columns)
Crystal: 42 atoms, lattice volume = 501.504 Å³
Starting moments: Σ|m| = 28.48 μB on 7 of 42 sites
SCF iter   1: dr2=8.58e2  M=18.119 μB ∫|m|=19.677 μB
SCF iter   2: dr2=6.93e1  M=30.000 μB ∫|m|=30.020 μB
SCF iter   8: dr2=1.34e-1  M=30.000 μB ∫|m|=30.069 μB
SCF iter  15: F=-60670.583395 eV  dr2=2.97e-6  M=30.000 μB ∫|m|=30.074 μB
SCF converged after 15 iterations
Magnetization: 30.0000 μB (174.0000 up, 144.0000 down)
Absolute magnetization: 30.0751 μB (∫|ρ↑−ρ↓|, with the PAW one-centre terms)
E sigma→0 (E₀):  -60670.583395 eV

Our DFT code, spin-polarised r²SCAN+U with U in eV of Mn 3.73, polymorph F3 (state F3-1), seeded moments: free atoms (some lines and columns)
Crystal: 28 atoms, lattice volume = 338.306 Å³
Starting moments: Σ|m| = 20.37 μB on 6 of 28 sites
SCF iter   1: F=-40040.175602 eV  dr2=4.83e2  M=13.071 μB ∫|m|=13.635 μB
SCF iter   2: F=-40425.916370 eV  dr2=3.90e1  M=20.000 μB ∫|m|=20.044 μB
SCF iter   8: F=-40447.013454 eV  dr2=2.08e-2  M=20.000 μB ∫|m|=20.092 μB
SCF iter  15: F=-40447.020319 eV  dr2=1.79e-6  M=20.000 μB ∫|m|=20.099 μB
SCF converged after 15 iterations
Magnetization: 20.0000 μB (116.0000 up, 96.0000 down)
Absolute magnetization: 20.1004 μB (∫|ρ↑−ρ↓|, with the PAW one-centre terms)
E sigma→0 (E₀):  -40447.020319 eV

Our DFT code, spin-polarised r²SCAN+U with U in eV of Mn 3.73, polymorph F3 (state F3-1), seeded moments: nominal charges (some lines and columns)
Crystal: 28 atoms, lattice volume = 338.306 Å³
Starting moments: Σ|m| = 19.37 μB on 6 of 28 sites
SCF iter   1: dr2=5.67e2  M=11.836 μB ∫|m|=12.440 μB
SCF iter   2: dr2=4.48e1  M=20.000 μB ∫|m|=20.020 μB
SCF iter   8: dr2=1.06e-1  M=20.000 μB ∫|m|=20.100 μB
SCF iter  15: F=-40447.020312 eV  dr2=2.59e-5  M=20.000 μB ∫|m|=20.100 μB
SCF converged after 15 iterations
Magnetization: 20.0000 μB (116.0000 up, 96.0000 down)
Absolute magnetization: 20.1008 μB (∫|ρ↑−ρ↓|, with the PAW one-centre terms)
E sigma→0 (E₀):  -40447.020312 eV

Our DFT code, spin-polarised r²SCAN+U with U in eV of Mn 3.73, polymorph F3 (state F3-1), seeded moments: last state (some lines and columns)
Crystal: 28 atoms, lattice volume = 338.306 Å³
Starting moments: Σ|m| = 19.15 μB on 6 of 28 sites
SCF iter   1: dr2=5.92e2  M=11.647 μB ∫|m|=12.254 μB
SCF iter   2: dr2=4.57e1  M=20.000 μB ∫|m|=20.019 μB
SCF iter   8: dr2=1.05e-1  M=20.000 μB ∫|m|=20.094 μB
SCF iter  15: F=-40447.020318 eV  dr2=3.82e-6  M=20.000 μB ∫|m|=20.099 μB
SCF converged after 15 iterations
Magnetization: 20.0000 μB (116.0000 up, 96.0000 down)
Absolute magnetization: 20.1003 μB (∫|ρ↑−ρ↓|, with the PAW one-centre terms)
E sigma→0 (E₀):  -40447.020318 eV

Our DFT code, spin-polarised r²SCAN+U with U in eV of Mn 3.75, polymorph S3, seeded moments: free atoms (some lines and columns)
Crystal: 28 atoms, lattice volume = 346.220 Å³
Starting moments: Σ|m| = 20.37 μB on 6 of 28 sites
SCF iter   1: F=-39866.950796 eV  dr2=6.71e2  M=11.322 μB ∫|m|=12.989 μB
SCF iter   2: F=-40421.717711 eV  dr2=4.89e1  M=20.000 μB ∫|m|=20.051 μB
SCF iter   8: F=-40447.070233 eV  dr2=3.41e-2  M=20.000 μB ∫|m|=20.116 μB
SCF iter  14: F=-40447.085558 eV  dr2=7.22e-6  M=20.000 μB ∫|m|=20.126 μB
SCF converged after 14 iterations
Magnetization: 20.0000 μB (116.0000 up, 96.0000 down)
Absolute magnetization: 20.1276 μB (∫|ρ↑−ρ↓|, with the PAW one-centre terms)
E sigma→0 (E₀):  -40447.085558 eV

Our DFT code, spin-polarised r²SCAN+U with U in eV of Mn 3.75, polymorph S3, seeded moments: nominal charges (some lines and columns)
Crystal: 28 atoms, lattice volume = 346.220 Å³
Starting moments: Σ|m| = 19.37 μB on 6 of 28 sites
SCF iter   1: dr2=7.31e2  M=10.999 μB ∫|m|=12.236 μB
SCF iter   2: dr2=5.34e1  M=20.000 μB ∫|m|=20.056 μB
SCF iter   9: dr2=2.41e-2  M=20.000 μB ∫|m|=20.130 μB
SCF iter  16: F=-40447.085557 eV  dr2=7.62e-6  M=20.000 μB ∫|m|=20.126 μB
SCF converged after 16 iterations
Magnetization: 20.0000 μB (116.0000 up, 96.0000 down)
Absolute magnetization: 20.1275 μB (∫|ρ↑−ρ↓|, with the PAW one-centre terms)
E sigma→0 (E₀):  -40447.085557 eV

Our DFT code, spin-polarised r²SCAN+U with U in eV of Mn 3.75, polymorph S3, seeded moments: last state (some lines and columns)
Crystal: 28 atoms, lattice volume = 346.220 Å³
Starting moments: Σ|m| = 19.15 μB on 6 of 28 sites
SCF iter   1: dr2=7.54e2  M=10.992 μB ∫|m|=12.141 μB
SCF iter   2: dr2=5.46e1  M=19.999 μB ∫|m|=20.050 μB
SCF iter   8: dr2=4.01e-2  M=20.000 μB ∫|m|=20.116 μB
SCF iter  15: F=-40447.085556 eV  dr2=7.51e-6  M=20.000 μB ∫|m|=20.126 μB
SCF converged after 15 iterations
Magnetization: 20.0000 μB (116.0000 up, 96.0000 down)
Absolute magnetization: 20.1277 μB (∫|ρ↑−ρ↓|, with the PAW one-centre terms)
E sigma→0 (E₀):  -40447.085556 eV

Our DFT code, spin-polarised r²SCAN+U with U in eV of Mn 3.75, polymorph S5, seeded moments: free atoms (some lines and columns)
Crystal: 56 atoms, lattice volume = 697.693 Å³
Starting moments: Σ|m| = 40.72 μB on 12 of 56 sites
SCF iter   1: F=-79944.442581 eV  dr2=1.12e3  M=23.179 μB ∫|m|=25.756 μB
SCF iter   2: F=-80848.523082 eV  dr2=9.05e1  M=40.000 μB ∫|m|=40.062 μB
SCF iter   8: F=-80894.059477 eV  dr2=1.70e-1  M=40.000 μB ∫|m|=40.247 μB
SCF iter  14: F=-80894.103348 eV  dr2=1.31e-5  M=40.000 μB ∫|m|=40.254 μB
SCF converged after 14 iterations
Magnetization: 40.0000 μB (232.0000 up, 192.0000 down)
Absolute magnetization: 40.2579 μB (∫|ρ↑−ρ↓|, with the PAW one-centre terms)
E sigma→0 (E₀):  -80894.103348 eV

Our DFT code, spin-polarised r²SCAN+U with U in eV of Mn 3.75, polymorph S5, seeded moments: nominal charges (some lines and columns)
Crystal: 56 atoms, lattice volume = 697.693 Å³
Starting moments: Σ|m| = 38.72 μB on 12 of 56 sites
SCF iter   1: dr2=1.25e3  M=22.019 μB ∫|m|=24.034 μB
SCF iter   2: dr2=9.39e1  M=40.000 μB ∫|m|=40.067 μB
SCF iter   9: dr2=3.08e-2  M=40.000 μB ∫|m|=40.278 μB
SCF iter  16: F=-80894.103347 eV  dr2=1.12e-5  M=40.000 μB ∫|m|=40.254 μB
SCF converged after 16 iterations
Magnetization: 40.0000 μB (232.0000 up, 192.0000 down)
Absolute magnetization: 40.2577 μB (∫|ρ↑−ρ↓|, with the PAW one-centre terms)
E sigma→0 (E₀):  -80894.103347 eV

Our DFT code, spin-polarised r²SCAN+U with U in eV of Mn 3.75, polymorph S5, seeded moments: last state (some lines and columns)
Crystal: 56 atoms, lattice volume = 697.693 Å³
Starting moments: Σ|m| = 38.26 μB on 12 of 56 sites
SCF iter   1: dr2=1.29e3  M=21.790 μB ∫|m|=23.744 μB
SCF iter   2: dr2=9.58e1  M=40.000 μB ∫|m|=40.061 μB
SCF iter   9: dr2=6.61e-3  M=40.000 μB ∫|m|=40.256 μB
SCF iter  16: F=-80894.103351 eV  dr2=1.06e-6  M=40.000 μB ∫|m|=40.254 μB
SCF converged after 16 iterations
Magnetization: 40.0000 μB (232.0000 up, 192.0000 down)
Absolute magnetization: 40.2578 μB (∫|ρ↑−ρ↓|, with the PAW one-centre terms)
E sigma→0 (E₀):  -80894.103351 eV

Our DFT code, spin-polarised r²SCAN+U with U in eV of Mn 3.72, polymorph S8, seeded moments: free atoms (some lines and columns)
Crystal: 28 atoms, lattice volume = 346.715 Å³
Starting moments: Σ|m| = 20.36 μB on 6 of 28 sites
SCF iter   1: F=-39999.388889 eV  dr2=5.28e2  M=12.153 μB ∫|m|=13.073 μB
SCF iter   2: F=-40425.628536 eV  dr2=4.32e1  M=20.000 μB ∫|m|=20.029 μB
SCF iter   8: F=-40447.074470 eV  dr2=8.33e-2  M=20.000 μB ∫|m|=20.120 μB
SCF iter  14: F=-40447.096293 eV  dr2=6.01e-6  M=20.000 μB ∫|m|=20.122 μB
SCF converged after 14 iterations
Magnetization: 20.0000 μB (116.0000 up, 96.0000 down)
Absolute magnetization: 20.1244 μB (∫|ρ↑−ρ↓|, with the PAW one-centre terms)
E sigma→0 (E₀):  -40447.096293 eV

Our DFT code, spin-polarised r²SCAN+U with U in eV of Mn 3.72, polymorph S8, seeded moments: nominal charges (some lines and columns)
Crystal: 28 atoms, lattice volume = 346.715 Å³
Starting moments: Σ|m| = 19.36 μB on 6 of 28 sites
SCF iter   1: dr2=6.24e2  M=11.012 μB ∫|m|=11.909 μB
SCF iter   2: dr2=4.56e1  M=20.000 μB ∫|m|=20.034 μB
SCF iter   8: dr2=8.24e-2  M=20.000 μB ∫|m|=20.126 μB
SCF iter  15: F=-40447.096289 eV  dr2=1.97e-5  M=20.000 μB ∫|m|=20.123 μB
SCF converged after 15 iterations
Magnetization: 20.0000 μB (116.0000 up, 96.0000 down)
Absolute magnetization: 20.1247 μB (∫|ρ↑−ρ↓|, with the PAW one-centre terms)
E sigma→0 (E₀):  -40447.096289 eV

Our DFT code, spin-polarised r²SCAN+U with U in eV of Mn 3.72, polymorph S8, seeded moments: last state (some lines and columns)
Crystal: 28 atoms, lattice volume = 346.715 Å³
Starting moments: Σ|m| = 19.14 μB on 6 of 28 sites
SCF iter   1: dr2=6.50e2  M=10.971 μB ∫|m|=11.782 μB
SCF iter   2: dr2=4.69e1  M=20.000 μB ∫|m|=20.031 μB
SCF iter   8: dr2=3.89e-2  M=20.000 μB ∫|m|=20.125 μB
SCF iter  14: F=-40447.096291 eV  dr2=6.17e-6  M=20.000 μB ∫|m|=20.122 μB
SCF converged after 14 iterations
Magnetization: 20.0000 μB (116.0000 up, 96.0000 down)
Absolute magnetization: 20.1243 μB (∫|ρ↑−ρ↓|, with the PAW one-centre terms)
E sigma→0 (E₀):  -40447.096291 eV
